# Thermal expansion and heat capacity: Ti6Sn2PbBr36, polymorph F1

The nominal charges in Ti6Sn2PbBr36 are Ti +4, Sn +4, Pb +4 and Br -1.

The phonons here are calculated in the learned interatomic potential that was used for the structure search.

Polymorph F1 is an ensemble of orderings. The values are for ordering F1-10 (P1, 45 atoms), ordering F1-1 (I222, 45 atoms), ordering F1-18 (P1, 45 atoms) and ordering F1-24 (P1, 45 atoms), which stand for 51%, 25%, 13% and 11% of its weight at 300 K, each for itself and for any uncalculated orderings that are assigned to it. Its values are their averages with those weights, scaled to add up to one, at every temperature, and a spread is their weighted standard deviation. Each is a periodic ordering, so disorder within a crystal isn't included.

## Ordering F1-10

The ordering (P1, 45 atoms) was taken from DFT and relaxed again in the learned potential, since phonons need a structure at rest in the forces that are used. Its volume went from 34.561 to 33.827 Å³ per atom, a change of −2.1%, and the furthest that an atom moved within the cell was 0.043 Å. The conventional cell is then a = 10.975, b = 12.983 and c = 12.980 Å, with α = 79.4°, β = 65.1° and γ = 65.1°.

The force constants come from moving each of the 45 atoms of the primitive cell by ±0.02 Å along three axes, in a supercell of 1260 atoms whose shortest repeat is 36.9 Å. On a mesh of 8×6×6 wave vectors, which avoids Γ, the frequencies reach 12.19 THz and average 3.84 THz. The lowest is 0.03 THz, so none is imaginary.

## Ordering F1-1

The ordering (I222, 45 atoms) was taken from DFT and relaxed again in the learned potential, since phonons need a structure at rest in the forces that are used. Its volume went from 34.519 to 33.804 Å³ per atom, a change of −2.1%, and the furthest that an atom moved within the cell was 0.018 Å. The conventional cell is then a = 10.982, b = 16.603 and c = 16.686 Å, with α = 90.0°, β = 90.0° and γ = 90.0°.

The force constants come from moving each of the 45 atoms of the primitive cell by ±0.02 Å along three axes, in a supercell of 1260 atoms whose shortest repeat is 36.9 Å. On a mesh of 8×6×6 wave vectors, which avoids Γ, the frequencies reach 12.21 THz and average 3.84 THz. As interpolated, the lowest is imaginary, at 0.01i THz, and the 0.01% of the modes that are imaginary or under 0.1 THz are left out of every sum.

## Ordering F1-18

The ordering (P1, 45 atoms) was taken from DFT and relaxed again in the learned potential, since phonons need a structure at rest in the forces that are used. Its volume went from 34.525 to 33.852 Å³ per atom, a change of −2.0%, and the furthest that an atom moved within the cell was 0.026 Å. The conventional cell is then a = 10.974, b = 12.989 and c = 12.998 Å, with α = 79.3°, β = 65.1° and γ = 65.1°.

The force constants come from moving each of the 45 atoms of the primitive cell by ±0.02 Å along three axes, in a supercell of 1260 atoms whose shortest repeat is 36.9 Å. On a mesh of 8×6×6 wave vectors, which avoids Γ, the frequencies reach 12.19 THz and average 3.83 THz. The lowest is 0.03 THz, so none is imaginary.

## Ordering F1-24

The ordering (P1, 45 atoms) was taken from DFT and relaxed again in the learned potential, since phonons need a structure at rest in the forces that are used. Its volume went from 34.576 to 33.857 Å³ per atom, a change of −2.1%, and the furthest that an atom moved within the cell was 0.025 Å. The conventional cell is then a = 11.004, b = 12.975 and c = 12.985 Å, with α = 79.3°, β = 65.0° and γ = 65.0°.

The force constants come from moving each of the 45 atoms of the primitive cell by ±0.02 Å along three axes, in a supercell of 1260 atoms whose shortest repeat is 37.0 Å. On a mesh of 8×6×6 wave vectors, which avoids Γ, the frequencies reach 12.20 THz and average 3.83 THz. The lowest is 0.04 THz, so none is imaginary.

The harmonic modes give the following.

| T (K) | Heat capacity at a fixed cell (J/(K mol of atoms)) | Vibrational entropy (J/(K mol of atoms)) |
| --- | --- | --- |
| 50 | 14.44 | 12.90 |
| 100 | 18.78 | 24.47 |
| 150 | 21.02 | 32.55 |
| 200 | 22.34 | 38.79 |
| 250 | 23.12 | 43.87 |
| 300 | 23.61 | 48.13 |
| 350 | 23.93 | 51.79 |
| 400 | 24.15 | 55.00 |
| 450 | 24.31 | 57.86 |
| 500 | 24.42 | 60.43 |
| 600 | 24.58 | 64.89 |
| 700 | 24.67 | 68.69 |
| 800 | 24.73 | 71.99 |
| 900 | 24.78 | 74.90 |
| 1000 | 24.81 | 77.51 |

As a test, six supercells were drawn from the harmonic phonons' own distribution of displacements, with zero-point motion. This is the rms force that the harmonic constants miss in them, as a share of the whole, at the first of 100, 300 and 600 K where it passes 40%. The test's supercell is smaller than the phonons', and has harmonic constants of its own. A large share need not shift an element's mean frequency much.

| T (K) | All atoms of ordering F1-10 | Ti | Br | Sn | Pb |
| --- | --- | --- | --- | --- | --- |
| 300 | 36% | 29% | 41% | 25% | 26% |
| 600 | 50% | 39% | 56% | 39% | 42% |

| T (K) | All atoms of ordering F1-1 | Ti | Br | Sn | Pb |
| --- | --- | --- | --- | --- | --- |
| 300 | 35% | 27% | 40% | 31% | 27% |
| 600 | 50% | 41% | 55% | 37% | 36% |

| T (K) | All atoms of ordering F1-18 | Ti | Br | Sn | Pb |
| --- | --- | --- | --- | --- | --- |
| 300 | 37% | 29% | 42% | 28% | 26% |
| 600 | 50% | 41% | 54% | 44% | 40% |

| T (K) | All atoms of ordering F1-24 | Sn | Br | Ti | Pb |
| --- | --- | --- | --- | --- | --- |
| 600 | 50% | 42% | 55% | 41% | 45% |

Ordering F1-10's thermal expansion couldn't be calculated. To first order, warming to 300 K would strain it by 1.9% in the mean and 2.2% along one direction, and that theory is used only up to 1.7% and 3%. On the 8×6×6 mesh that gives the expansion, which can miss softer modes between its points, its lowest interpolated branch reaches 0.03 THz, and so soft a branch can make the strains from warming far too large. Ordering F1-1's thermal expansion couldn't be calculated. To first order, warming to 300 K would strain it by 1.9% in the mean and 2.1% along one direction, and that theory is used only up to 1.7% and 3%. On the 8×6×6 mesh that gives the expansion, which can miss softer modes between its points, its lowest interpolated branch reaches 0.01i THz, and so soft a branch can make the strains from warming far too large. Ordering F1-18's thermal expansion couldn't be calculated. To first order, warming to 300 K would strain it by 1.9% in the mean and 2.3% along one direction, and that theory is used only up to 1.7% and 3%. On the 8×6×6 mesh that gives the expansion, which can miss softer modes between its points, its lowest interpolated branch reaches 0.03 THz, and so soft a branch can make the strains from warming far too large. Ordering F1-24's thermal expansion couldn't be calculated. To first order, warming to 300 K would strain it by 1.9% in the mean and 2.3% along one direction, and that theory is used only up to 1.7% and 3%. On the 8×6×6 mesh that gives the expansion, which can miss softer modes between its points, its lowest interpolated branch reaches 0.04 THz, and so soft a branch can make the strains from warming far too large. With the force constants interpolated between the supercell's own wave vectors, ordering F1-1 has imaginary modes down to 0.01i THz, which are left out of any sum that meets them. They may be artefacts of that interpolation. In ordering F1-10 50% of the rms force at 600 K isn't harmonic, so its values at that temperature and above are rough. For Br in ordering F1-10 41% of the rms force isn't harmonic at 300 K, so that element's motion is rough from there. In ordering F1-1 50% of the rms force at 600 K isn't harmonic, so its values at that temperature and above are rough. For Br in ordering F1-1 40% of the rms force isn't harmonic at 300 K, so that element's motion is rough from there. In ordering F1-18 50% of the rms force at 600 K isn't harmonic, so its values at that temperature and above are rough. For Br in ordering F1-18 42% of the rms force isn't harmonic at 300 K, so that element's motion is rough from there. In ordering F1-24 50% of the rms force at 600 K isn't harmonic, so its values at that temperature and above are rough. No separate long-range electric term is added to the phonons, so the splitting of longitudinal from transverse optical modes is missing at Γ and rough near it. Values above room temperature assume that the phase survives.
